# A set of vacancies for S803: Lu9Nb2Tl

Its self-consistent runs, the preliminary ones and those for corrections included. Energies and band edges depend on the program, functional, cutoff and k-points. Identical rows are listed once. This build of our DFT code has its own zero of energy, so its totals and levels can't be compared with an earlier build's, and its gaps can differ too
| Program | Functional | Cutoff (eV) | Cell | Å³/atom | k-points | Energy (eV) | Pressure (GPa) | Largest force (eV/Å) |
| --- | --- | --- | --- | --- | --- | --- | --- | --- |
| Our DFT code | r2scan+rvv10 (spin) | 500 | Lu2 | 28.792 | 280 | −5.31748 | 0.001 | 0.0000 |
| Our DFT code | r2scan+rvv10 | 500 | Nb1 | 17.857 | 364 | −9.65845 | −0.000 | 0.0000 |
| Our DFT code | r2scan+rvv10 | 500 | Tl2 | 29.034 | 280 | 1.23324 | −0.000 | 0.0000 |
| Our DFT code | r2scan+rvv10 | 500 | Lu18Nb4Tl2 | 25.421 | 9 | −84.94549 | −0.871 | 0.0440 |
| Our DFT code | r2scan+rvv10 | 500 | Lu18Nb4Tl2 | 25.091 | 23 | −84.96649 | 0.003 | 0.0072 |
| Our DFT code | r2scan+rvv10 | 500 | Lu18Nb4Tl2 | 25.091 | 57 | −84.97128 | 0.002 | 0.0124 |
| Our DFT code | r2scan+rvv10 | 500 | Lu53Nb12Tl6 | 25.445 | 8 | −250.39128 | −0.408 | 0.0200 |
| Our DFT code | r2scan+rvv10 (spin) | 500 | Lu53Nb12Tl6 | 25.445 | 8 | −250.40496 | −0.383 | 0.0572 |
| Our DFT code | r2scan+rvv10 (spin) | 500 | Lu53Nb12Tl6 | 25.445 | 8 | −250.40497 | −0.383 | 0.0573 |
| Our DFT code | r2scan+rvv10 (spin) | 500 | Lu53Nb12Tl6 | 25.445 | 8 | −250.40986 | −0.375 | 0.0193 |
| Our DFT code | r2scan+rvv10 | 500 | Lu18Nb4Tl2 | 25.091 | 13 | −84.95916 | 0.039 | 0.0418 |
| Our DFT code | r2scan+rvv10 | 500 | Lu18Nb4Tl2 | 25.091 | 31 | −84.97516 |  |  |
| Our DFT code | r2scan+rvv10 | 500 | Lu53Nb12Tl6 | 25.445 | 8 | −249.90976 | −0.442 | 0.0067 |
| Our DFT code | r2scan+rvv10 (spin) | 500 | Lu53Nb12Tl6 | 25.445 | 8 | −249.90977 | −0.442 | 0.0066 |
| Our DFT code | r2scan+rvv10 | 500 | Lu53Nb12Tl6 | 25.445 | 6 | −250.17432 | −0.437 | 0.0153 |
| Our DFT code | r2scan+rvv10 (spin) | 500 | Lu53Nb12Tl6 | 25.445 | 6 | −250.17625 | −0.432 | 0.0152 |
| Our DFT code | r2scan+rvv10 (spin) | 500 | Lu53Nb12Tl6 | 25.445 | 6 | −250.17620 | −0.432 | 0.0152 |
| Our DFT code | r2scan+rvv10 | 500 | Lu18Nb4Tl2 | 25.091 | 127 | −84.97069 | 0.032 | 0.0345 |
| Our DFT code | r2scan+rvv10 | 500 | Lu54Nb11Tl6 | 25.445 | 6 | −244.11787 | 0.212 | 0.0194 |
| Our DFT code | r2scan+rvv10 (spin) | 500 | Lu54Nb11Tl6 | 25.445 | 6 | −244.14038 | 0.227 | 0.0676 |
| Our DFT code | r2scan+rvv10 (spin) | 500 | Lu54Nb11Tl6 | 25.445 | 6 | −244.14341 | 0.219 | 0.0069 |
| Our DFT code | r2scan+rvv10 | 500 | Lu54Nb11Tl6 | 25.445 | 6 | −243.88239 | 0.195 | 0.0220 |
| Our DFT code | r2scan+rvv10 (spin) | 500 | Lu54Nb11Tl6 | 25.445 | 6 | −243.91258 | 0.211 | 0.1137 |
| Our DFT code | r2scan+rvv10 (spin) | 500 | Lu54Nb11Tl6 | 25.445 | 6 | −243.91804 | 0.202 | 0.0105 |
| Our DFT code | r2scan+rvv10 (spin) | 500 | Lu54Nb11Tl6 | 25.445 | 30 | −244.15597 | 0.216 | 0.0112 |
| Our DFT code | r2scan+rvv10 | 500 | Lu54Nb12Tl6 | 25.091 | 6 | −254.87540 | 0.035 | 0.0161 |
| Our DFT code | r2scan+rvv10 | 500 | Lu54Nb12Tl5 | 25.445 | 6 | −252.63027 | 0.083 | 0.0102 |
| Our DFT code | r2scan+rvv10 (spin) | 500 | Lu54Nb12Tl5 | 25.445 | 6 | −252.63028 | 0.082 | 0.0102 |
| Our DFT code | r2scan+rvv10 | 500 | Lu54Nb12Tl5 | 25.445 | 30 | −252.65781 | 0.075 | 0.0148 |
| Our DFT code | r2scan+rvv10 | 500 | Lu54Nb12Tl6 | 25.091 | 6 | −254.87556 | 0.034 | 0.0107 |
